# Ion migration: Zn4HI7, polymorph S24

The nominal charges in Zn4HI7 are Zn +2, H -1 and I -1.

Barriers to a vacancy's hops by the climbing-image nudged elastic band, in a learned interatomic potential that is given the cell's charge. It asks whether any ion moves easily enough to conduct. Only single vacancies are followed. Interstitials, the cost of making a vacancy, its trapping by dopants, grain boundaries and electronic conduction are left out, and the nuclei are classical. No run with vacancies was made. No barrier was checked in DFT.

## The cell

The hops below are between the numbered atoms of the cell as the potential relaxed it.

Relaxed again in the learned potential, the cell has 24 atoms, with a = 8.206, b = 8.206 and c = 12.913 Å, α = 91.3°, β = 91.3° and γ = 103.2°. Its volume is 35.254 Å³ per atom, 1.6% less than in r²SCAN+rVV10. This is the smallest cell with its shortest edges, and all directions below refer to it.

| Atom | Element | x | y | z |
| --- | --- | --- | --- | --- |
| 1 | H | 0.6295 | 0.3705 | 0.2500 |
| 2 | H | 0.3705 | 0.6295 | 0.7500 |
| 3 | Zn | 0.7715 | 0.4227 | 0.3462 |
| 4 | Zn | 0.5773 | 0.2285 | 0.1538 |
| 5 | Zn | 0.2529 | 0.0607 | 0.6534 |
| 6 | Zn | 0.0607 | 0.2529 | 0.1534 |
| 7 | Zn | 0.7471 | 0.9393 | 0.3466 |
| 8 | Zn | 0.4227 | 0.7715 | 0.8462 |
| 9 | Zn | 0.9393 | 0.7471 | 0.8466 |
| 10 | Zn | 0.2285 | 0.5773 | 0.6538 |
| 11 | I | 0.2512 | 0.8167 | 0.5199 |
| 12 | I | 0.3292 | 0.2944 | 0.0432 |
| 13 | I | 0.9728 | 0.0272 | 0.7500 |
| 14 | I | 0.1833 | 0.7488 | 0.9801 |
| 15 | I | 0.9209 | 0.4935 | 0.7183 |
| 16 | I | 0.2944 | 0.3292 | 0.5432 |
| 17 | I | 0.8167 | 0.2512 | 0.0199 |
| 18 | I | 0.5065 | 0.0791 | 0.7817 |
| 19 | I | 0.7488 | 0.1833 | 0.4801 |
| 20 | I | 0.6708 | 0.7056 | 0.9568 |
| 21 | I | 0.0791 | 0.5065 | 0.2817 |
| 22 | I | 0.4935 | 0.9209 | 0.2183 |
| 23 | I | 0.0272 | 0.9728 | 0.2500 |
| 24 | I | 0.7056 | 0.6708 | 0.4568 |

Hops of up to 6.5 Å don't join the H sites into any path across the crystal. Longer ones weren't tried.

With no vacancies put in, no diffusion of H through the framework was resolved in 20 ps at up to 925 K.
